# The insertion of one atom for F2-1: FeCuNiO3

Its self-consistent runs, the preliminary ones and those for corrections included. Energies and band edges depend on the program, functional, cutoff and k-points
| Program | Functional | Cutoff (eV) | Cell | Å³/atom | k-points | Energy (eV) | Pressure (GPa) | Largest force (eV/Å) |
| --- | --- | --- | --- | --- | --- | --- | --- | --- |
| VASP | r2scan+rvv10 (spin) | 600 | Cu4Ni4Fe4O12Li1 | 10.321 | 8 | −255.61923 | −0.457 | 1.3453 |
| VASP | r2scan+rvv10 (spin) | 600 | Cu4Ni4Fe4O12Li1 | 10.321 | 8 | −255.61923 | −0.464 | 1.3447 |
| VASP | r2scan+rvv10 (spin) | 600 | Cu4Ni4Fe4O12Li1 | 10.282 | 8 | −255.86098 | −0.173 | 0.0075 |
| VASP | r2scan+rvv10 (spin) | 600 | Cu4Ni4Fe4O12Li1 | 10.307 | 8 | −255.64840 | −0.434 | 0.8745 |
| VASP | r2scan+rvv10 (spin) | 600 | Cu4Ni4Fe4O12Li1 | 10.307 | 8 | −255.64841 | −0.434 | 0.8738 |
| VASP | r2scan+rvv10 (spin) | 600 | Cu4Ni4Fe4O12Li1 | 10.267 | 8 | −255.85980 | 0.032 | 0.0235 |
| VASP | r2scan+rvv10 (spin) | 600 | Cu4Ni4Fe4O12Li1 | 10.262 | 8 | −255.85960 | 0.090 | 0.0040 |
| VASP | r2scan+rvv10 (spin) | 600 | Cu4Ni4Fe4O12Li1 | 10.272 | 8 | −255.86083 | 0.159 | 0.0202 |
| VASP | r2scan+rvv10 (spin) | 600 | Cu4Ni4Fe4O12Li1 | 10.265 | 8 | −255.85990 | 0.047 | 0.0118 |
| VASP | r2scan+rvv10 (spin) | 600 | Cu4Ni4Fe4O12Li1 | 10.265 | 16 | −255.87268 | 0.034 | 0.0185 |
| VASP | r2scan+rvv10 (spin) | 600 | Cu4Ni4Fe4O12 | 10.482 | 8 | −250.78572 | −0.034 | 0.0116 |
| VASP | r2scan+rvv10 (spin) | 600 | Cu4Ni4Fe4O12 | 10.482 | 16 | −250.78949 | 0.030 | 0.0128 |
| VASP | r2scan+rvv10 (spin) | 600 | Cu4Ni4Fe4O12Li1 | 10.265 | 16 | −255.87271 | 0.128 | 0.0194 |
